# A search for the first reaction for F1-1: K6Rb6Tl6Hg7Au7F32

Its self-consistent runs, the preliminary ones and those for corrections included. Energies and band edges depend on the program, functional, cutoff and k-points
| Program | Functional | Cutoff (eV) | Cell | Å³/atom | k-points | Energy (eV) | Pressure (GPa) | Largest force (eV/Å) |
| --- | --- | --- | --- | --- | --- | --- | --- | --- |
| VASP | r2scan+rvv10 (spin) | 500 | Hg10Au12 | 20.494 | 6 | −1080.06531 |  | 0.0556 |
| VASP | r2scan+rvv10 | 600 | Hg10Au12 | 19.959 | 6 | −1080.37821 | 0.065 | 0.0091 |
| VASP | r2scan+rvv10 (spin) | 500 | Hg10Au12 | 19.959 | 15 | −1080.23804 |  | 0.0231 |
| VASP | r2scan+rvv10 | 500 | Hg10Au12 | 19.959 | 15 | −1080.23803 |  | 0.0203 |
| VASP | r2scan+rvv10 | 600 | Hg10Au12 | 19.959 | 21 | −1080.43556 | 0.022 | 0.0269 |
| VASP | r2scan+rvv10 (spin) | 500 | Hg2F2 | 18.699 | 12 | −108.46043 |  | 0.0770 |
| VASP | r2scan+rvv10 | 600 | Hg2F2 | 17.848 | 9 | −108.48273 | −0.116 | 0.0014 |
| VASP | r2scan+rvv10 | 600 | Hg2F2 | 17.848 | 34 | −108.48373 | 0.029 | 0.0025 |
| VASP | r2scan+rvv10 (spin) | 500 | Tl4F4 | 21.584 | 12 | −236.75973 |  | 0.0408 |
| VASP | r2scan+rvv10 | 600 | Tl4F4 | 20.552 | 10 | −236.77551 | −0.010 | 0.0044 |
| VASP | r2scan+rvv10 | 600 | Tl4F4 | 20.552 | 30 | −236.77499 | −0.029 | 0.0035 |
| VASP | r2scan+rvv10 (spin) | 500 | K8Tl4F20 | 15.714 | 6 | −416.19627 |  | 0.0569 |
| VASP | r2scan+rvv10 | 600 | K8Tl4F20 | 15.334 | 5 | −416.13934 | 0.049 | 0.0068 |
| VASP | r2scan+rvv10 | 600 | K8Tl4F20 | 15.334 | 16 | −416.14066 | 0.013 | 0.0072 |
| VASP | r2scan+rvv10 (spin) | 500 | K2Rb4Tl2F12 | 19.574 | 8 | −272.55321 |  | 0.0869 |
| VASP | r2scan+rvv10 | 600 | K2Rb4Tl2F12 | 19.142 | 5 | −272.49736 | −0.005 | 0.0040 |
| VASP | r2scan+rvv10 | 600 | K2Rb4Tl2F12 | 19.142 | 22 | −272.49731 | 0.004 | 0.0039 |
| VASP | r2scan+rvv10 (spin) | 500 | K6Ta2O8 | 17.767 | 10 | −236.38992 |  | 0.1772 |
| VASP | r2scan+rvv10 | 600 | K6Ta2O8 | 17.429 | 7 | −236.42812 | 0.002 | 0.0231 |
| VASP | r2scan+rvv10 | 600 | K6Ta2O8 | 17.429 | 42 | −236.42883 | 0.020 | 0.0212 |
| VASP | r2scan+rvv10 (spin) | 500 | K9O30Ta10 | 12.945 | 6 | −897.72050 |  | 0.1415 |
| VASP | r2scan+rvv10 | 600 | K9O30Ta10 | 12.833 | 10 | −897.83021 | 0.021 | 0.0106 |
| VASP | r2scan+rvv10 (spin) | 500 | K9O30Ta10 | 12.833 | 14 | −897.79682 |  | 0.0175 |
| VASP | r2scan+rvv10 | 500 | K9O30Ta10 | 12.833 | 14 | −897.78834 |  | 0.0184 |
| VASP | r2scan+rvv10 (spin) | 500 | K9O30Ta10 | 12.833 | 14 | −897.79192 |  | 0.0178 |
| VASP | r2scan+rvv10 (spin) | 500 | K9O30Ta10 | 12.833 | 14 | −897.79682 |  | 0.0176 |
| VASP | r2scan+rvv10 (spin) | 500 | K9O30Ta10 | 12.833 | 14 | −897.79680 |  | 0.0179 |
| VASP | r2scan+rvv10 (spin) | 500 | K9O30Ta10 | 12.833 | 14 | −897.79677 |  | 0.0170 |
| VASP | r2scan+rvv10 | 600 | K9O30Ta10 | 12.833 | 50 | −897.83760 | −0.015 | 0.0111 |
| VASP | r2scan+rvv10 (spin) | 500 | K4Ta8O22 | 12.392 | 4 | −669.77769 |  | 0.0743 |
| VASP | r2scan+rvv10 | 600 | K4Ta8O22 | 12.300 | 4 | −669.82407 | 0.037 | 0.0143 |
| VASP | r2scan+rvv10 | 600 | K4Ta8O22 | 12.300 | 10 | −669.82584 | 0.021 | 0.0150 |
| VASP | r2scan+rvv10 (spin) | 500 | K1Ta1O3 | 12.738 | 10 | −91.10489 |  | 0.0000 |
| VASP | r2scan+rvv10 | 600 | K1Ta1O3 | 12.627 | 8 | −91.10720 | 0.061 | 0.0000 |
| VASP | r2scan+rvv10 | 600 | K1Ta1O3 | 12.627 | 28 | −91.11709 | 0.030 | 0.0000 |
| VASP | r2scan+rvv10 (spin) | 500 | K4Ta4O12 | 15.782 | 8 | −362.74717 |  | 0.0910 |
| VASP | r2scan+rvv10 | 600 | K4Ta4O12 | 15.574 | 6 | −362.79051 | 0.061 | 0.0159 |
| VASP | r2scan+rvv10 | 600 | K4Ta4O12 | 15.574 | 24 | −362.79052 | 0.048 | 0.0142 |
| VASP | r2scan+rvv10 (spin) | 500 | K1F1 | 18.802 | 10 | −16.90107 |  | 0.0000 |
| VASP | r2scan+rvv10 | 600 | K1F1 | 18.371 | 10 | −16.90203 | 0.036 | 0.0000 |
| VASP | r2scan+rvv10 | 600 | K1F1 | 18.371 | 29 | −16.90196 | 0.000 | 0.0000 |
| VASP | r2scan+rvv10 (spin) | 500 | Hg4O4 | 16.745 | 16 | −221.33204 |  | 0.0650 |
| VASP | r2scan+rvv10 | 600 | Hg4O4 | 16.084 | 10 | −221.40338 | 0.040 | 0.0021 |
| VASP | r2scan+rvv10 | 600 | Hg4O4 | 16.084 | 36 | −221.39152 | 0.082 | 0.0040 |
| VASP | r2scan+rvv10 (spin) | 500 | Rb6Ta2F16 | 17.190 | 6 | −323.58168 |  | 0.1486 |
| VASP | r2scan+rvv10 | 600 | Rb6Ta2F16 | 16.762 | 4 | −323.54146 | 0.019 | 0.0060 |
| VASP | r2scan+rvv10 | 600 | Rb6Ta2F16 | 16.762 | 12 | −323.54113 | 0.023 | 0.0057 |
| VASP | r2scan+rvv10 (spin) | 500 | K8Ta4O8F12 | 16.044 | 6 | −450.83021 |  | 0.2204 |
| VASP | r2scan+rvv10 | 600 | K8Ta4O8F12 | 15.609 | 5 | −450.85648 | 0.082 | 0.0227 |
| VASP | r2scan+rvv10 | 600 | K8Ta4O8F12 | 15.609 | 16 | −450.85712 | 0.075 | 0.0233 |
| VASP | r2scan+rvv10 (spin) | 500 | Rb8Ta8O12F24 | 17.079 | 4 | −845.98864 |  | 0.0835 |
| VASP | r2scan+rvv10 | 600 | Rb8Ta8O12F24 | 16.362 | 3 | −846.09343 | 0.007 | 0.0045 |
| VASP | r2scan+rvv10 | 600 | Rb8Ta8O12F24 | 16.362 | 12 | −846.09250 | 0.005 | 0.0037 |
